# Thermodynamic integration for F1-1: K3RbV8Ag3AuO24

Its self-consistent runs, the preliminary ones and those for corrections included. Energies and band edges depend on the cutoff and k-points, and different programs and functionals share no zero
| Program | Functional | Cutoff (eV) | Cell | Å³/atom | k-points | Energy (eV) | Pressure (GPa) | Largest force (eV/Å) |
| --- | --- | --- | --- | --- | --- | --- | --- | --- |
| VASP | r2scan+rvv10 | 600 | Rb1K3Ag3Au1V8O24 | 14.846 | 7 | −499.10722 | −0.077 | 0.0830 |
| VASP | r2scan+rvv10 | 600 | Rb2K6Ag6Au2V16O48 | 14.388 | 3 | −972.76928 | −3.528 | 6.7017 |
| VASP | r2scan+rvv10 | 600 | Rb2K6Ag6Au2V16O48 | 15.097 | 4 | −976.56502 | −5.605 | 6.6457 |
| VASP | r2scan+rvv10 | 600 | Rb1K3Ag3Au1V8O24 | 14.844 | 5 | −479.29173 | −3.461 | 7.5147 |
| VASP | r2scan+rvv10 | 600 | Rb2K6Ag6Au2V16O48 | 14.842 | 3 | −993.74470 | −3.385 | 3.7996 |
| VASP | r2scan+rvv10 | 600 | Rb2K6Ag6Au2V16O48 | 16.083 | 4 | −957.07760 | −4.924 | 7.3820 |
| VASP | r2scan+rvv10 | 600 | Rb1K3Ag3Au1V8O24 | 15.538 | 5 | −485.36062 | −6.001 | 5.3972 |
| VASP | r2scan+rvv10 | 600 | Rb2K6Ag6Au2V16O48 | 15.178 | 3 | −979.91768 | −4.375 | 7.0082 |
| VASP | r2scan+rvv10 | 600 | Rb2K6Ag6Au2V16O48 | 15.428 | 4 | −984.37269 | −4.963 | 7.3662 |
| VASP | r2scan+rvv10 | 600 | Rb1K3Ag3Au1V8O24 | 16.188 | 5 | −481.47089 | −5.084 | 8.3640 |
| VASP | r2scan+rvv10 | 600 | Rb2K6Ag6Au2V16O48 | 15.496 | 3 | −988.90158 | −5.843 | 4.3993 |
| VASP | r2scan+rvv10 | 600 | Rb2K6Ag6Au2V16O48 | 14.949 | 4 | −992.27556 | −4.444 | 4.3419 |
| VASP | r2scan+rvv10 | 600 | Rb1K3Ag3Au1V8O24 | 14.943 | 5 | −494.67680 | −3.780 | 4.2412 |
| VASP | r2scan+rvv10 | 600 | Rb2K6Ag6Au2V16O48 | 15.644 | 3 | −954.23650 | −3.464 | 7.5059 |
